# Powder patterns and thermal motion: Fe5Pd4O2F14, polymorph S6

DFT here is VASP in r²SCAN+rVV10.

The nominal charges in Fe5Pd4O2F14 are Fe +2, Pd +2, O -2 and F -1.

Conventional cell of polymorph S6 at 300 K, from DFT's static cell and the learned potential's expansion by zero-point and thermal motion together
| Space group | a (Å) | b | c | α (°) | β | γ |
| --- | --- | --- | --- | --- | --- | --- |
| P-1 | 5.392 | 5.479 | 26.812 | 91.8 | 91.5 | 119.5 |

Its highest X-ray peaks from 2θ = 3.1° to 70°, simulated for a wavelength of 1.5406 Å and lines 0.12° wide, each given by the reflection that adds the most at its top, and how far the learned potential's own cell would shift that
| h k l | d (Å) | 2θ (°) | Peak's height (highest = 100) | Shift in 2θ (°) |
| --- | --- | --- | --- | --- |
| 0 0 2 | 13.385 | 6.60 | 100 | −0.22 |
| 0 0 4 | 6.692 | 13.22 | 35 | −0.44 |
| 0 0 6 | 4.462 | 19.88 | 21 | −0.67 |
| 1 0 4 | 3.758 | 23.66 | 9 | −0.33 |
| 0 0 8 | 3.346 | 26.62 | 17 | −0.90 |
| 2 0 1 | 2.326 | 38.68 | 10 | −0.02 |

Mean square displacements in S6 at 300 K, in the learned potential (Å²)
| O | F | Fe | Pd |
| --- | --- | --- | --- |
| 0.0088 | 0.0152 | 0.0072 | 0.0071 |

Limits and warnings
Texture, absorption, anomalous scattering and diffuse scattering are left out.
The neutron pattern is the nuclei's alone, with no magnetic lines.
For Fe in S6 41% of the rms force isn't harmonic at 600 K, so that element's motion is rough from there.
No separate long-range electric term is added to the phonons, so the splitting of longitudinal from transverse optical modes is missing at Γ and rough near it.
Fluorescence from Fe would raise the background at this wavelength (copper Kα₁).
